# The study of a defect in HSE06 for S1: CsZnCuF4

Its self-consistent runs, the preliminary ones and those for corrections included. Energies and band edges depend on the cutoff and k-points, and different programs and functionals share no zero. A gap that is reported also takes in k-points off these meshes
| Program | Functional | Cutoff (eV) | Cell | Å³/atom | k-points | Energy (eV) | Band edges on its mesh (eV) | Pressure (GPa) | Largest force (eV/Å) |
| --- | --- | --- | --- | --- | --- | --- | --- | --- | --- |
| Our DFT code | r2scan+rvv10 | 500 | Cs4Cu4Zn4F16 | 16.087 | 10 | −75522.70652 | 5.9349 7.7145 | −0.192 | 0.0276 |
| Our DFT code | r2scan+rvv10 | 500 | Cs4Cu4Zn4F16 | 16.055 | 10 | −75522.70760 | 5.9593 7.7485 | 0.003 | 0.0029 |
| Our DFT code | r2scan+rvv10 | 500 | Cs4Cu4Zn4F16 | 16.055 | 30 | −75522.70753 | 5.9593 7.7485 | 0.003 | 0.0029 |
| Our DFT code | r2scan (the frozen core as stored) | 500 | Cs4Cu4Zn4F16 | 16.055 | 10 | −75545.79896 | 5.9842 7.8013 | 1.135 | 0.0079 |
| Our DFT code | r2scan (the frozen core as stored) | 500 | Cs4Cu4Zn4F16 | 16.055 | 30 | −75545.79889 | 5.9842 7.8013 | 1.135 | 0.0079 |
| Our DFT code | r2scan (the frozen core as stored) | 500 | Cs4Cu4Zn4F16 | 16.055 | 30 | −75545.79889 | 5.9842 7.8013 |  |  |
| Our DFT code | hse06 (the frozen core as stored) | 500 | Cs4Cu4Zn4F16 | 16.055 | 8 | −75421.74500 | 5.0482 8.2333 |  |  |
| Our DFT code | r2scan (the frozen core as stored) | 500 | Cs4Cu4Zn4F16 | 16.055 | 18 | −75545.79888 | 5.9842 7.8013 | 1.135 | 0.0079 |
| VASP | r2scan | 420 | Cs4Cu4Zn4F16 | 16.055 | 18 | −293.28444 |  | −2.297 | 0.1243 |
| VASP | r2scan+rvv10 | 420 | Cs4Cu4Zn4F16 | 16.055 | 18 | −285.00852 |  | −3.375 | 0.1340 |
| Our DFT code | r2scan | 500 | Cs4Cu4Zn4F16 | 16.055 | 10 | −75545.79621 | 5.9844 7.8018 | 1.143 | 0.0077 |
| Our DFT code | r2scan | 500 | Cs4Cu4Zn4F16 | 16.055 | 30 | −75545.79613 | 5.9845 7.8018 | 1.143 | 0.0077 |
| Our DFT code | r2scan | 500 | Cs4Cu4Zn4F16 | 16.055 | 10 | −75545.79621 | 5.9844 7.8018 |  |  |
| Our DFT code | r2scan | 500 | Cs4Cu4Zn4F16 | 16.055 | 19 | −75545.79608 | 5.9845 7.8018 |  |  |

Its other runs
| Program | Run | Functional | Cutoff or basis | Atoms | k-mesh | Charge | Energy (eV) | Levels round the gap (eV) |
| --- | --- | --- | --- | --- | --- | --- | --- | --- |
| VASP | supercell | pbesol | 300 eV | 56 | one point |  | −232.33311 | 1.233 1.320 3.114 3.594 |
| VASP | supercell | pbesol | 300 eV | 55 | one point | -1 | −227.14811 | 0.898 1.021 2.856 3.350 |
| VASP | supercell | pbesol | 300 eV | 55 | one point | -1 | −226.65966 | 0.915 1.000 2.816 3.280 |
| VASP | supercell | pbesol | 300 eV | 55 | one point | +1 | −228.40149 | 0.215 0.223 0.261 2.708 |
| VASP | supercell | pbesol | 300 eV | 55 | one point | +1 | −228.39351 | 0.209 0.219 0.256 2.705 |
| VASP | supercell | pbesol | 300 eV | 55 | one point | +1 | −228.38600 | 0.207 0.219 0.255 2.701 |
| VASP | supercell | pbesol | 300 eV | 55 | one point |  | −228.04771 | 0.415 0.481 2.764 3.278; 0.691 0.713 0.791 2.826 |
| VASP | supercell | pbesol | 300 eV | 55 | one point |  | −228.04621 | 0.411 0.474 2.760 3.275; 0.684 0.708 0.785 2.821 |
| VASP | supercell | r2scan+rvv10 | 420 eV | 56 | one point |  | −570.02965 | 1.009 1.110 3.178 3.626 |
| VASP | supercell | r2scan+rvv10 | 420 eV | 55 | one point | -1 | −540.71576 | 0.673 0.811 2.911 3.373 |
| VASP | supercell distorted for a carrier | pbesol | 300 eV | 55 | one point | -1 | −226.48977 | 1.819 2.276 2.898 3.324 |
| VASP | supercell distorted for a carrier | pbesol | 300 eV | 55 | one point | -1 | −226.47545 | 1.798 2.274 2.879 3.328 |
| VASP | supercell distorted for a carrier | pbesol | 300 eV | 55 | one point | -1 | −226.47161 | 1.823 2.292 2.903 3.331 |
| VASP | supercell distorted for a carrier | pbesol | 300 eV | 55 | one point | -1 | −226.49934 | 1.889 2.320 2.861 3.284 |
| VASP | supercell distorted for a carrier | r2scan+rvv10 | 420 eV | 55 | one point | -1 | −539.95557 | 1.816 2.253 2.894 3.305 |
| VASP | supercell distorted for a carrier | r2scan+rvv10 | 420 eV | 55 | one point | -1 | −539.92100 | 1.801 2.252 2.945 3.348 |
| VASP | supercell | pbesol | 300 eV | 55 | one point | -1 | −227.17765 | 0.906 1.022 2.842 3.296 |
| VASP | supercell | pbesol | 300 eV | 55 | one point | -1 | −227.15171 | 0.899 1.019 2.853 3.315 |
| VASP | supercell | pbesol | 300 eV | 56 | one point |  | −232.32898 | 1.231 1.318 3.110 3.586 |
| VASP | supercell | hse06 | 420 eV | 55 | one point | -1 | −271.57914 | −0.231 −0.066 3.461 3.943 |
| VASP | supercell | hse06 | 420 eV | 56 | one point |  | −276.46926 | 0.108 0.231 3.707 4.171 |
| VASP | supercell | hse06 | 420 eV | 55 | one point |  | −271.59409 | −0.245 −0.021 3.390 3.925; −0.006 0.129 0.397 3.475 |
